# A search for the whole electrode reaction for S90: Li4Fe2SnBr14

Its self-consistent runs, the preliminary ones and those for corrections included. Energies and band edges depend on the cutoff and k-points, and different programs and functionals share no zero
| Program | Functional | Cutoff (eV) | Cell | Å³/atom | k-points | Energy (eV) | Pressure (GPa) | Largest force (eV/Å) |
| --- | --- | --- | --- | --- | --- | --- | --- | --- |
| VASP | r2scan+rvv10 (spin) | 500 | Br4Fe1Li1 | 30.795 | 6 | −77.64751 |  | 0.0236 |
| VASP | r2scan+rvv10 (spin) | 600 | Br4Fe1Li1 | 29.513 | 5 | −77.72739 | 0.009 | 0.0032 |
| VASP | r2scan+rvv10 | 500 | Br4Fe1Li1 | 29.513 | 6 | −74.66889 |  | 0.7915 |
| VASP | r2scan+rvv10 (spin) | 500 | Br4Fe1Li1 | 29.513 | 6 | −77.66302 |  | 0.0158 |
| VASP | r2scan+rvv10 (spin) | 500 | Br8Fe2Li2 | 29.513 | 8 | −155.33601 |  | 0.0168 |
| VASP | r2scan+rvv10 (spin) | 500 | Br4Fe1Li1 | 29.513 | 8 | −77.66286 |  | 0.0157 |
| VASP | r2scan+rvv10 (spin) | 500 | Br8Fe2Li2 | 29.513 | 6 | −155.33927 |  | 0.0172 |
| VASP | r2scan+rvv10 (spin) | 600 | Br8Fe2Li2 | 29.513 | 16 | −155.48644 | −0.005 | 0.0072 |
| VASP | r2scan+rvv10 (spin) | 500 | Li2Sn1Br6 | 28.891 | 7 | −121.68470 |  | 0.0455 |
| VASP | r2scan+rvv10 | 600 | Li2Sn1Br6 | 26.961 | 7 | −121.74682 | −0.020 | 0.0007 |
| VASP | r2scan+rvv10 | 600 | Li2Sn1Br6 | 26.961 | 18 | −121.74903 | 0.016 | 0.0024 |
| VASP | r2scan+rvv10 (spin) | 500 | Fe2Br6 | 29.284 | 5 | −114.13127 |  | 0.0897 |
| VASP | r2scan+rvv10 (spin) | 600 | Fe2Br6 | 27.359 | 4 | −114.30813 | −0.013 | 0.0043 |
| VASP | r2scan+rvv10 | 500 | Fe2Br6 | 27.359 | 5 | −110.55017 |  | 1.2249 |
| VASP | r2scan+rvv10 (spin) | 500 | Fe2Br6 | 27.359 | 5 | −114.18077 |  | 0.0107 |
| VASP | r2scan+rvv10 (spin) | 500 | Fe2Br6 | 27.359 | 5 | −114.19057 |  | 0.0579 |
| VASP | r2scan+rvv10 (spin) | 500 | Fe4Br12 | 27.359 | 4 | −228.40691 |  | 0.0181 |
| VASP | r2scan+rvv10 (spin) | 500 | Fe2Br6 | 27.359 | 8 | −114.18059 |  | 0.0129 |
| VASP | r2scan+rvv10 (spin) | 500 | Fe4Br12 | 27.359 | 4 | −228.37696 |  | 0.0569 |
| VASP | r2scan+rvv10 (spin) | 600 | Fe2Br6 | 27.359 | 19 | −114.31892 | −0.237 | 0.0644 |
| VASP | r2scan+rvv10 (spin) | 600 | Fe4Br12 | 27.359 | 10 | −228.66598 | −0.038 | 0.0147 |
| VASP | r2scan+rvv10 (spin) | 500 | Li1Br1 | 20.878 | 10 | −20.60768 |  | 0.0000 |
| VASP | r2scan+rvv10 | 600 | Li1Br1 | 20.242 | 8 | −20.60864 | 0.021 | 0.0000 |
| VASP | r2scan+rvv10 | 600 | Li1Br1 | 20.242 | 29 | −20.61835 | −0.082 | 0.0000 |
| VASP | r2scan+rvv10 (spin) | 500 | Fe1 | 11.713 | 29 | −15.17447 |  | 0.0000 |
| VASP | r2scan+rvv10 (spin) | 600 | Fe1 | 11.672 | 72 | −15.23763 | 0.053 | 0.0000 |
| VASP | r2scan+rvv10 | 500 | Fe1 | 11.672 | 120 | −13.95783 |  | 0.0000 |
| VASP | r2scan+rvv10 (spin) | 500 | Fe1 | 11.672 | 120 | −15.17976 |  | 0.0000 |
| VASP | r2scan+rvv10 (spin) | 500 | Fe2 | 11.672 | 85 | −28.87365 |  | 0.0000 |
| VASP | r2scan+rvv10 (spin) | 500 | Fe1 | 11.672 | 145 | −15.17790 |  | 0.0000 |
| VASP | r2scan+rvv10 (spin) | 500 | Fe2 | 11.672 | 333 | −29.64446 |  | 0.0000 |
| VASP | r2scan+rvv10 (spin) | 500 | Fe4 | 11.672 | 45 | −59.38089 |  | 0.0000 |
| VASP | r2scan+rvv10 (spin) | 500 | Fe4 | 11.672 | 115 | −59.67452 |  | 0.4786 |
| VASP | r2scan+rvv10 (spin) | 500 | Fe4 | 11.672 | 187 | −60.10320 |  | 0.4590 |
| VASP | r2scan+rvv10 (spin) | 600 | Fe1 | 11.672 | 286 | −15.24284 | −1.454 | 0.0000 |
| VASP | r2scan+rvv10 (spin) | 500 | Sn2 | 35.569 | 8 | −48.41334 |  | 0.0000 |
| VASP | r2scan+rvv10 | 600 | Sn2 | 34.987 | 20 | −48.59798 | −0.010 | 0.0000 |
| VASP | r2scan+rvv10 | 600 | Sn2 | 34.987 | 72 | −48.61379 | −0.014 | 0.0000 |
